# A search for the voltage window for S15: Ca2GaBr3O10

Its self-consistent runs, the preliminary ones and those for corrections included. Energies and band edges depend on the cutoff and k-points, and different programs and functionals share no zero
| Program | Functional | Cutoff (eV) | Cell | Å³/atom | k-points | Energy (eV) | Pressure (GPa) | Largest force (eV/Å) |
| --- | --- | --- | --- | --- | --- | --- | --- | --- |
| VASP | r2scan+rvv10 (spin) | 500 | O8 | 12.975 | 12 | −45.84282 |  | 0.6843 |
| VASP | r2scan+rvv10 (spin) | 600 | O8 | 16.454 | 12 | −46.56325 | 0.070 | 0.0352 |
| VASP | r2scan+rvv10 (spin) | 600 | O8 | 16.393 | 9 | −46.56359 | 0.007 | 0.0042 |
| VASP | r2scan+rvv10 | 500 | O8 | 16.393 | 9 | −40.87265 |  | 0.2181 |
| VASP | r2scan+rvv10 (spin) | 500 | O8 | 16.393 | 9 | −46.54343 |  | 0.1065 |
| VASP | r2scan+rvv10 (spin) | 500 | O8 | 16.393 | 9 | −46.54144 |  | 0.0978 |
| VASP | r2scan+rvv10 (spin) | 500 | O16 | 16.393 | 9 | −93.06973 |  | 0.0946 |
| VASP | r2scan+rvv10 (spin) | 500 | O16 | 16.393 | 10 | −93.08538 |  | 0.0902 |
| VASP | r2scan+rvv10 (spin) | 600 | O8 | 16.393 | 26 | −46.56325 | −0.108 | 0.0045 |
| VASP | r2scan+rvv10 (spin) | 500 | O8 | 12.975 | 24 | −45.84319 |  | 0.6848 |
| VASP | r2scan+rvv10 (spin) | 500 | O8 | 12.975 | 24 | −46.15198 |  | 0.6853 |
| VASP | r2scan+rvv10 (spin) | 500 | O16 | 12.975 | 22 | −92.15458 |  | 0.7489 |
| VASP | r2scan+rvv10 (spin) | 500 | Br2Ca1O1 | 24.312 | 18 | −50.49005 |  | 0.1388 |
| VASP | r2scan+rvv10 | 600 | Br2Ca1O1 | 23.500 | 14 | −50.50792 | −0.035 | 0.0073 |
| VASP | r2scan+rvv10 | 600 | Br2Ca1O1 | 23.500 | 59 | −50.51127 | −0.054 | 0.0078 |
| VASP | r2scan+rvv10 (spin) | 500 | Br2Ca2Ga2O4 | 17.071 | 12 | −119.01819 |  | 0.1090 |
| VASP | r2scan+rvv10 | 600 | Br2Ca2Ga2O4 | 16.791 | 11 | −119.05224 | 0.014 | 0.0177 |
| VASP | r2scan+rvv10 | 600 | Br2Ca2Ga2O4 | 16.791 | 39 | −119.05462 | −0.018 | 0.0177 |
| VASP | r2scan+rvv10 (spin) | 500 | Ca1Br2 | 35.056 | 20 | −44.69833 |  | 0.0141 |
| VASP | r2scan+rvv10 | 600 | Ca1Br2 | 32.363 | 12 | −44.72710 | −0.009 | 0.0013 |
| VASP | r2scan+rvv10 | 600 | Ca1Br2 | 32.318 | 12 | −44.72714 | −0.000 | 0.0004 |
| VASP | r2scan+rvv10 | 600 | Ca1Br2 | 32.318 | 60 | −44.73030 | −0.004 | 0.0032 |
| VASP | r2scan+rvv10 (spin) | 500 | Ca2Br4 | 33.044 | 10 | −89.39726 |  | 0.0088 |
| VASP | r2scan+rvv10 | 600 | Ca2Br4 | 32.119 | 9 | −89.41488 | 0.013 | 0.0070 |
| VASP | r2scan+rvv10 | 600 | Ca2Br4 | 32.119 | 30 | −89.42229 | 0.006 | 0.0086 |
| VASP | r2scan+rvv10 (spin) | 500 | Ca2O4 | 12.325 | 21 | −59.79426 |  | 0.1237 |
| VASP | r2scan+rvv10 | 600 | Ca2O4 | 12.144 | 18 | −59.81788 | 0.023 | 0.0125 |
| VASP | r2scan+rvv10 | 600 | Ca2O4 | 12.144 | 95 | −59.81779 | 0.030 | 0.0126 |
| VASP | r2scan+rvv10 (spin) | 500 | Li4Ga4O8 | 10.735 | 12 | −142.03681 |  | 0.1003 |
| VASP | r2scan+rvv10 | 600 | Li4Ga4O8 | 10.651 | 10 | −142.06610 | 0.025 | 0.0072 |
| VASP | r2scan+rvv10 | 600 | Li4Ga4O8 | 10.651 | 30 | −142.06695 | −0.011 | 0.0064 |
| VASP | r2scan+rvv10 (spin) | 500 | Ca4Ga8O16 | 10.288 | 9 | −297.17270 |  | 0.1290 |
| VASP | r2scan+rvv10 | 600 | Ca4Ga8O16 | 10.210 | 8 | −297.22159 | 0.035 | 0.0316 |
| VASP | r2scan+rvv10 | 600 | Ca4Ga8O16 | 10.210 | 24 | −297.23031 | 0.102 | 0.0323 |
| VASP | r2scan+rvv10 (spin) | 500 | Ca8Br12O2 | 25.764 | 4 | −316.63838 |  | 0.0306 |
| VASP | r2scan+rvv10 | 600 | Ca8Br12O2 | 25.110 | 4 | −316.72043 | 0.018 | 0.0030 |
| VASP | r2scan+rvv10 | 600 | Ca8Br12O2 | 25.110 | 12 | −316.72219 | 0.024 | 0.0055 |
